# Searches of neighbouring compositions: K2Ti3Al4SN8

DFT here is VASP in r²SCAN+rVV10. “The potential” is a learned interatomic potential.

KTi2N3, as DFT relaxed it:
I4/mmm; a 3.888, b 3.888, c 10.048, α 90.0, β 90.0, γ 90.0
K 2a 0.000 0.000 0.000
Ti 4e 0.500 0.500 0.816
N 4d 0.500 0.000 0.750
N 2b 0.500 0.500 0.000
K has 12 N at 2.75–3.18 Å; Ti has 5 N at 1.85–2.05 Å.

The relaxation of KTi2N3 on the coarser k-mesh, printed by the script:
step  energy/eV  volume/Å³  force/(eV/Å)  pressure/GPa  cycles
   1  -74.01917     76.174        0.2163        -0.587       9
   2  -74.02099     75.963        0.0057         -0.01      11

VASP's OSZICAR for KTi2N3, on the final 6×6×5 k-mesh:
       N       E                     dE             d eps       ncg     rms          rms(c)
DAV:   1    -0.749359460876E+02   -0.74936E+02   -0.19829E+00  8144   0.385E+01    0.608E+00
DAV:   2    -0.742049790930E+02    0.73097E+00   -0.19549E+00  8344   0.302E+01    0.323E+00
DAV:   3    -0.740244376282E+02    0.18054E+00   -0.28219E-01  8320   0.125E+01    0.559E-01
DAV:   4    -0.740237578990E+02    0.67973E-03   -0.27322E-02  7928   0.142E+00    0.478E-01
DAV:   5    -0.740239871686E+02   -0.22927E-03   -0.21149E-03  8792   0.651E-01    0.270E-01
DAV:   6    -0.740241431943E+02   -0.15603E-03   -0.37056E-04  8024   0.426E-01    0.578E-02
DAV:   7    -0.740240910193E+02    0.52175E-04   -0.50743E-05  8248   0.164E-01    0.623E-03
DAV:   8    -0.740240917932E+02   -0.77388E-06   -0.16833E-05  7888   0.410E-02
   1 F= -.74024092E+02 E0= -.74024092E+02  d E =-.780141E-28

Ti8N9, as DFT relaxed it:
I4/mmm; a 8.928, b 8.928, c 4.160, α 90.0, β 90.0, γ 90.0
Ti 8j 0.178 0.500 0.000
Ti 8h 0.343 0.343 0.500
N 8h 0.828 0.172 0.500
N 8i 0.000 0.666 0.000
N 2a 0.000 0.000 0.000
Ti has 6 N at 1.98–2.18 Å; Ti–Ti contacts of 2.80–2.91 Å.

The relaxation of Ti8N9 on the coarser k-mesh, printed by the script:
step   energy/eV  volume/Å³  force/(eV/Å)  pressure/GPa  cycles
   1  -233.29051    165.089         0.075         1.195      16
   2  -233.29624    165.811        0.0094        -0.018      14

VASP's OSZICAR for Ti8N9, on the final 9×5×5 k-mesh:
       N       E                     dE             d eps       ncg     rms          rms(c)
DAV:   1    -0.233533457698E+03   -0.23353E+03   -0.51466E+00 20328   0.243E+01    0.317E+00
DAV:   2    -0.233339177999E+03    0.19428E+00   -0.12741E+00 21160   0.178E+01    0.187E+00
DAV:   3    -0.233299333441E+03    0.39845E-01   -0.46953E-01 21904   0.876E+00    0.786E-01
DAV:   4    -0.233300767735E+03   -0.14343E-02   -0.66124E-02 22400   0.281E+00    0.402E-01
DAV:   5    -0.233303650605E+03   -0.28829E-02   -0.22833E-02 22504   0.107E+00    0.148E-01
DAV:   6    -0.233303837094E+03   -0.18649E-03   -0.76193E-03 22040   0.676E-01    0.602E-02
DAV:   7    -0.233304020985E+03   -0.18389E-03   -0.20689E-03 21376   0.307E-01    0.181E-02
DAV:   8    -0.233304089491E+03   -0.68506E-04   -0.74080E-04 16120   0.112E-01    0.423E-03
DAV:   9    -0.233304120681E+03   -0.31190E-04   -0.31297E-04 12744   0.750E-02    0.225E-03
DAV:  10    -0.233304134733E+03   -0.14053E-04   -0.14313E-04 11904   0.496E-02    0.112E-03
DAV:  11    -0.233304141117E+03   -0.63837E-05   -0.66664E-05 11880   0.434E-02    0.569E-04
DAV:  12    -0.233304144231E+03   -0.31135E-05   -0.32615E-05 11880   0.316E-02
   1 F= -.23330414E+03 E0= -.23329439E+03  d E =-.195020E-01

K2TiN2, as DFT relaxed it:
P21/c; a 6.437, b 9.574, c 6.465, α 90.0, β 120.0, γ 90.0
K 4e 0.755 0.974 0.299
K 4e 0.550 0.303 0.999
Ti 4e 0.026 0.141 0.041
N 4e 0.044 0.270 0.822
N 4e 0.244 0.985 0.121
K has 4 or 5 N at 2.75–3.03 Å; Ti has 4 N at 1.93–1.96 Å; Ti–Ti contacts of 2.73 Å.

The relaxation of K2TiN2 on the coarser k-mesh, printed by the script:
step   energy/eV  volume/Å³  force/(eV/Å)  pressure/GPa  cycles
   1  -215.14068    348.276         0.125        -0.755      10
   2  -215.13861    341.354        0.1301         0.489      15
   3  -215.15108    344.979        0.0133         0.103      11

VASP's OSZICAR for K2TiN2, on the final 4×4×3 k-mesh:
       N       E                     dE             d eps       ncg     rms          rms(c)
DAV:   1    -0.215204356816E+03   -0.21520E+03   -0.39244E+00  7312   0.153E+01    0.402E+00
DAV:   2    -0.215153504200E+03    0.50853E-01   -0.36806E-01  8032   0.808E+00    0.202E+00
DAV:   3    -0.215153711933E+03   -0.20773E-03   -0.64066E-02  8016   0.294E+00    0.970E-01
DAV:   4    -0.215154418787E+03   -0.70685E-03   -0.11135E-02  8440   0.927E-01    0.198E-01
DAV:   5    -0.215154728173E+03   -0.30939E-03   -0.20808E-03  7944   0.365E-01    0.718E-02
DAV:   6    -0.215154739796E+03   -0.11624E-04   -0.36798E-04  6504   0.153E-01    0.246E-02
DAV:   7    -0.215154736405E+03    0.33914E-05   -0.66275E-05  5440   0.748E-02    0.146E-02
DAV:   8    -0.215154740721E+03   -0.43161E-05   -0.39777E-05  5208   0.477E-02
   1 F= -.21515474E+03 E0= -.21515474E+03  d E =-.141160E-11

KTi2Al4N7, as DFT relaxed it:
P3m1; a 3.084, b 3.084, c 18.674, α 90.0, β 90.0, γ 120.0
K 1a 0.000 0.000 0.207
Ti 1b 0.333 0.667 0.374
Ti 1c 0.667 0.333 0.515
Al 1c 0.667 0.333 0.064
Al 1b 0.333 0.667 0.932
Al 1c 0.667 0.333 0.800
Al 1b 0.333 0.667 0.667
N 1a 0.000 0.000 0.447
N 1c 0.667 0.333 0.328
N 1b 0.333 0.667 0.097
N 1c 0.667 0.333 0.961
N 1b 0.333 0.667 0.829
N 1c 0.667 0.333 0.696
N 1b 0.333 0.667 0.564
K has 6 N at 2.73–2.87 Å; Ti has 6 N at 1.98–2.24 Å; Al has 4 N at 1.86–1.93 Å.

The relaxation of KTi2Al4N7 on the coarser k-mesh, printed by the script:
step   energy/eV  volume/Å³  force/(eV/Å)  pressure/GPa  cycles
   1  -149.32459     153.69        0.1751         0.122      24
   2  -149.32656    153.764        0.0111        -0.013      16

VASP's OSZICAR for KTi2Al4N7, on the final 9×9×2 k-mesh:
       N       E                     dE             d eps       ncg     rms          rms(c)
DAV:   1    -0.153097481189E+03   -0.15310E+03   -0.34094E+00  5112   0.351E+01    0.153E+01
DAV:   2    -0.210366269447E+03   -0.57269E+02   -0.22406E+02  5384   0.125E+02    0.459E+01
DAV:   3    -0.154125228026E+03    0.56241E+02   -0.79085E+01  4916   0.583E+01    0.139E+01
DAV:   4    -0.151710726341E+03    0.24145E+01   -0.10533E+01  5240   0.255E+01    0.991E+00
DAV:   5    -0.150400894030E+03    0.13098E+01   -0.27291E+00  5416   0.126E+01    0.643E+00
DAV:   6    -0.149655297642E+03    0.74560E+00   -0.11149E+00  5512   0.103E+01    0.337E+00
DAV:   7    -0.149404088169E+03    0.25121E+00   -0.78420E-01  5328   0.795E+00    0.121E+00
DAV:   8    -0.149391474268E+03    0.12614E-01   -0.21043E-01  5136   0.341E+00    0.843E-01
DAV:   9    -0.149378708681E+03    0.12766E-01   -0.28953E-02  5040   0.221E+00    0.733E-01
DAV:  10    -0.149358741268E+03    0.19967E-01   -0.22988E-02  5192   0.310E+00    0.318E-01
DAV:  11    -0.149356083916E+03    0.26574E-02   -0.93629E-03  5096   0.745E-01    0.289E-01
DAV:  12    -0.149350864965E+03    0.52190E-02   -0.13694E-03  5288   0.594E-01    0.245E-01
DAV:  13    -0.149344458629E+03    0.64063E-02   -0.27148E-03  5168   0.926E-01    0.214E-01
DAV:  14    -0.149342856233E+03    0.16024E-02   -0.24501E-03  5056   0.408E-01    0.148E-01
DAV:  15    -0.149340964425E+03    0.18918E-02   -0.46080E-04  5232   0.413E-01    0.109E-01
DAV:  16    -0.149338817807E+03    0.21466E-02   -0.11931E-03  5080   0.699E-01    0.717E-02
DAV:  17    -0.149338520974E+03    0.29683E-03   -0.24391E-03  5016   0.395E-01    0.560E-02
DAV:  18    -0.149338556606E+03   -0.35631E-04   -0.76810E-04  4344   0.143E-01    0.536E-02
DAV:  19    -0.149338567696E+03   -0.11090E-04   -0.38402E-05  4320   0.745E-02    0.496E-02
DAV:  20    -0.149338493909E+03    0.73787E-04   -0.35419E-05  4696   0.103E-01    0.333E-02
DAV:  21    -0.149338434807E+03    0.59102E-04   -0.68651E-05  4696   0.878E-02    0.360E-02
DAV:  22    -0.149338423818E+03    0.10988E-04   -0.71373E-05  4448   0.932E-02    0.473E-02
DAV:  23    -0.149338419578E+03    0.42400E-05   -0.27562E-05  4408   0.401E-02    0.370E-02
DAV:  24    -0.149338418564E+03    0.10145E-05   -0.65856E-06  2696   0.196E-02
   1 F= -.14933842E+03 E0= -.14933842E+03  d E =-.145112E-21

KN2, as DFT relaxed it:
I4/mmm; a 4.040, b 4.040, c 6.545, α 90.0, β 90.0, γ 90.0
K 2b 0.500 0.500 0.000
N 4e 0.000 0.000 0.911
K has 10 N at 2.69–2.92 Å; N–N contacts of 1.17 Å.

The relaxation of KN2 on the coarser k-mesh, printed by the script:
step  energy/eV  volume/Å³  force/(eV/Å)  pressure/GPa  cycles
   1  -26.88379     56.258        0.2682        -0.861      27
   2  -26.89097      55.14        0.2933        -0.441      12
   3  -26.89664     52.926        0.0464         0.231      11
   4    -26.897      53.41        0.0012        -0.044      11

VASP's OSZICAR for KN2, on the final 10×10×10 k-mesh:
       N       E                     dE             d eps       ncg     rms          rms(c)
DAV:   1     0.191098337951E+03    0.19110E+03   -0.82645E+03  9792   0.882E+02
DAV:   2    -0.134469679165E+02   -0.20455E+03   -0.18237E+03 10808   0.333E+02
DAV:   3    -0.345151770096E+02   -0.21068E+02   -0.20471E+02 15672   0.107E+02
DAV:   4    -0.352180950024E+02   -0.70292E+00   -0.69775E+00 16072   0.227E+01
DAV:   5    -0.352302061895E+02   -0.12111E-01   -0.12098E-01 13528   0.239E+00
DAV:   6    -0.352308306371E+02   -0.62445E-03   -0.62444E-03 16616   0.536E-01    0.630E+00
DAV:   7    -0.275245892257E+02    0.77062E+01   -0.88282E-01 13776   0.987E+00    0.518E+00
DAV:   8    -0.268858969165E+02    0.63869E+00   -0.21088E+00 16400   0.101E+01    0.336E+00
DAV:   9    -0.269037336265E+02   -0.17837E-01   -0.12322E-01 14008   0.320E+00    0.202E+00
DAV:  10    -0.268971692092E+02    0.65644E-02   -0.19448E-02 14904   0.105E+00    0.622E-01
DAV:  11    -0.268986280004E+02   -0.14588E-02   -0.58833E-03 14696   0.544E-01    0.356E-01
DAV:  12    -0.268996248822E+02   -0.99688E-03   -0.13446E-03 12552   0.392E-01    0.212E-01
DAV:  13    -0.268998802131E+02   -0.25533E-03   -0.24555E-04 13808   0.139E-01    0.714E-02
DAV:  14    -0.268999818453E+02   -0.10163E-03   -0.11673E-04 15112   0.870E-02    0.385E-02
DAV:  15    -0.268999909442E+02   -0.90989E-05   -0.14686E-05 14272   0.273E-02    0.148E-02
DAV:  16    -0.268999986290E+02   -0.76848E-05   -0.20065E-05 13864   0.281E-02    0.101E-02
DAV:  17    -0.268999994170E+02   -0.78810E-06   -0.11923E-06 12696   0.759E-03
   1 F= -.26899999E+02 E0= -.26895428E+02  d E =-.914319E-02  mag=     0.4863

K, as DFT relaxed it:
Fm-3m; a 6.697, b 6.697, c 6.697, α 90.0, β 90.0, γ 90.0
K 4a 0.000 0.000 0.000
K has 12 neighbours at 4.74 Å.

The relaxation of K on the coarser k-mesh, printed by the script:
step  energy/eV  volume/Å³  force/(eV/Å)  pressure/GPa  cycles
   1    -8.1457     78.046             0        -0.129       7
   2   -8.14662     76.495             0        -0.063      11
   3   -8.14689     75.098             0         0.006       9

VASP's OSZICAR for K, on the final 9×9×9 k-mesh:
       N       E                     dE             d eps       ncg     rms          rms(c)
DAV:   1    -0.815438447117E+01   -0.81544E+01   -0.25548E-01  2752   0.148E+00    0.125E+00
DAV:   2    -0.815476503402E+01   -0.38056E-03   -0.30357E-03  2928   0.263E-01    0.862E-01
DAV:   3    -0.815590840437E+01   -0.11434E-02   -0.31063E-03  2832   0.216E-01    0.848E-02
DAV:   4    -0.815576478274E+01    0.14362E-03   -0.50115E-04  2816   0.929E-02    0.208E-02
DAV:   5    -0.815576861179E+01   -0.38291E-05   -0.12721E-05  3504   0.165E-02    0.477E-03
DAV:   6    -0.815576985341E+01   -0.12416E-05   -0.18043E-06  2656   0.428E-03    0.857E-03
DAV:   7    -0.815576973585E+01    0.11756E-06   -0.21174E-08  2784   0.590E-04
   1 F= -.81557697E+01 E0= -.81531447E+01  d E =-.525016E-02

N, as DFT relaxed it:
P42/mnm; a 3.963, b 3.963, c 5.140, α 90.0, β 90.0, γ 90.0
N 4f 0.902 0.902 0.000
N–N contacts of 1.10 Å.

The relaxation of N on the coarser k-mesh, printed by the script:
step  energy/eV  volume/Å³  force/(eV/Å)  pressure/GPa  cycles
   1  -36.09055     89.163        0.7985          0.74       8
   2   -36.0929     87.388        0.8177         0.817       9
   3  -36.09998     82.655        0.3877         0.419       8
   4  -36.10111     82.069        0.0048        -0.115       8
   5  -36.10132     81.142        0.0217        -0.126       8
   6  -36.10168     80.093        0.0029        -0.033       7
   7  -36.10164     80.718        0.0047        -0.097       9

VASP's OSZICAR for N, on the final 8×8×7 k-mesh:
       N       E                     dE             d eps       ncg     rms          rms(c)
DAV:   1    -0.361053631932E+02   -0.36105E+02   -0.62533E-01  2880   0.129E+01    0.654E-01
DAV:   2    -0.361016075842E+02    0.37556E-02   -0.13183E-02  3856   0.107E+00    0.344E-01
DAV:   3    -0.361016013584E+02    0.62258E-05   -0.34395E-03  4232   0.624E-01    0.723E-02
DAV:   4    -0.361016443122E+02   -0.42954E-04   -0.12937E-04  4576   0.113E-01    0.242E-02
DAV:   5    -0.361016557763E+02   -0.11464E-04   -0.96922E-06  3792   0.270E-02    0.373E-03
DAV:   6    -0.361016569984E+02   -0.12221E-05   -0.75123E-07  3240   0.107E-02    0.120E-03
DAV:   7    -0.361016577201E+02   -0.72174E-06   -0.36363E-07  3216   0.700E-03
   1 F= -.36101658E+02 E0= -.36101658E+02  d E =-.258984E-11

The lowest states of the two searches for Ti3N4, in the potential:
group  atoms  Å³/atom  meV/atom
C2/m       7    10.52       0.0
C2/m       7    10.52       0.0
P-1       28    10.49      12.2
C2/m      14    10.54      13.5
C2/c      14    10.46      23.0
Cmc21     14     9.65      29.3
Cmcm      14     9.65      29.4
Cm        28    10.54      30.6
P1        28    10.49      32.9
P-1       14    10.51      38.2
P-1       14    10.51      38.2
P-1       28    10.49      38.4

The lowest of them:
C2/m; a 9.805, b 2.964, c 5.220, α 90.0, β 103.9, γ 90.0
Ti 2a 0.000 0.000 0.000
Ti 4i 0.769 0.000 0.273
N 4i 0.620 0.000 0.885
N 4i 0.852 0.000 0.652
Ti has 6 N at 1.95–2.19 Å; Ti–Ti contacts of 2.90–2.96 Å.

The lowest states of the two searches for Ti8N9, in the potential:
group   atoms  Å³/atom  meV/atom
I4/mmm     17     9.71       0.0
P-1        17     9.74       2.5
P-1        17     9.74       2.5
P-1        34     9.74       6.5
C2/m       34     9.74       7.7
P-1        34     9.74       8.1
C2/c       34     9.74       8.7
P-1        34     9.74       9.2
P-1        34     9.75       9.7
P-1        34     9.73      12.3
C2/m       34     9.73      13.9
R-3        34     9.73      14.4

The lowest of them:
I4/mmm; a 8.907, b 8.907, c 4.162, α 90.0, β 90.0, γ 90.0
Ti 8j 0.178 0.500 0.000
Ti 8h 0.343 0.343 0.500
N 8h 0.828 0.172 0.500
N 8i 0.000 0.666 0.000
N 2a 0.000 0.000 0.000
Ti has 6 N at 1.98–2.17 Å; Ti–Ti contacts of 2.79–2.91 Å.

The lowest states of the two searches for K2TiN2, in the potential:
group  atoms  Å³/atom  meV/atom
P21/c     20    17.41       0.0
P21/c     20    17.41       0.0
Pbca      40    17.06       4.1
Cm        30    17.47       5.7
Cm        30    17.47       5.7
P21/c     60    17.08       6.0
Cc        20    17.48       6.5
Ibam      10    18.28       7.8
Ibam      10    18.28       7.8
P21/c     20    17.13       9.5
P21/c     20    17.13       9.5
Fmm2      20    18.16      15.5

The lowest of them:
P21/c; a 6.448, b 9.613, c 6.488, α 90.0, β 120.0, γ 90.0
K 4e 0.755 0.972 0.299
K 4e 0.554 0.303 0.000
Ti 4e 0.028 0.140 0.042
N 4e 0.046 0.271 0.824
N 4e 0.244 0.984 0.121
K has 4 or 5 N at 2.75–3.06 Å; Ti has 4 N at 1.94–1.97 Å; Ti–Ti contacts of 2.73 Å.

The lowest states of the two searches for KTiSN, in the potential:
group   atoms  Å³/atom  meV/atom
P4/nmm      8    18.98       0.0
P4/nmm      8    18.97       0.0
Pca21      16    20.52       1.9
Pca21      16    20.52       1.9
Iba2       16    20.56       5.7
C2/m       24    18.18       8.2
C2/m       16    18.25      12.3
P1         24    20.44      15.8
P21/c      16    18.04      18.3
P21/c      16    18.12      18.5
P1         16    19.37      24.2
Cmc21       8    17.68      24.4

The lowest of them:
P4/nmm (origin choice 1); a 3.987, b 3.987, c 9.552, α 90.0, β 90.0, γ 90.0
K 2c 0.500 0.000 0.364
Ti 2c 0.000 0.500 0.056
S 2c 0.000 0.500 0.291
N 2a 0.000 0.000 0.000
K has 5 S at 2.91–3.29 Å; Ti has 5 S/N at 2.06–2.24 Å; Ti–Ti contacts of 3.02 Å.

The lowest states of the two searches for K2AlSN, in the potential:
group  atoms  Å³/atom  meV/atom
P1        40    22.71       0.0
P1        40    22.76       1.3
P1        40    22.84       1.8
P1        40    22.67       2.1
P1        40    22.97       3.9
P1        40    22.98       5.4
P21/c     20    20.95     129.9
P21/c     60    20.90     131.7
Pbca      40    20.93     134.7
Pc        40    20.90     134.7
P21/c     20    22.17     146.5
Pbcm      20    20.93     160.8

The lowest of them:
P1; a 8.117, b 8.150, c 14.741, α 74.0, β 76.2, γ 83.1
K 0.034 0.741 0.798
K 0.367 0.603 0.207
K 0.965 0.670 0.344
K 0.247 0.433 0.709
K 0.711 0.939 0.113
K 0.339 0.837 0.935
K 0.876 0.058 0.266
K 0.973 0.557 0.084
K 0.687 0.396 0.322
K 0.302 0.203 0.106
K 0.398 0.100 0.342
K 0.532 0.724 0.720
K 0.547 0.228 0.812
K 0.923 0.131 0.688
K 0.001 0.171 0.924
K 0.645 0.520 0.940
Al 0.496 0.720 0.498
Al 0.727 0.969 0.519
Al 0.845 0.562 0.573
Al 0.600 0.339 0.534
Al 0.003 0.241 0.469
Al 0.232 0.473 0.505
Al 0.339 0.081 0.560
Al 0.103 0.842 0.524
S 0.106 0.884 0.120
S 0.273 0.472 0.911
S 0.287 0.045 0.732
S 0.080 0.322 0.297
S 0.647 0.312 0.141
S 0.725 0.900 0.912
S 0.851 0.477 0.741
S 0.587 0.759 0.327
N 0.889 0.796 0.525
N 0.625 0.534 0.563
N 0.775 0.186 0.507
N 0.017 0.431 0.511
N 0.401 0.308 0.507
N 0.144 0.056 0.520
N 0.267 0.673 0.526
N 0.513 0.923 0.528
K has 4 to 6 S/N at 2.77–3.52 Å; Al has 3 or 4 S/N at 1.79–2.41 Å.

The lowest states of the two searches for K3TiAlS2N2, in the potential:
group  atoms  Å³/atom  meV/atom
P1        36    21.82       0.0
P1        18    21.29       6.4
Pc        18    22.24       6.9
Cc        18    22.24       7.0
C2        18    22.31       8.1
P1        54    22.01       8.4
P-1       18    22.38       8.4
P1        54    21.96       8.7
P1        18    23.38      17.7
P-1       18    23.39      19.8
P2        18    23.32      21.7
P1        18    23.31      22.9

The lowest of them:
P1; a 8.173, b 8.246, c 11.695, α 91.2, β 92.8, γ 93.5
K 0.649 0.645 0.592
K 0.687 0.173 0.485
K 0.428 0.877 0.053
K 0.587 0.260 0.000
K 0.814 0.799 0.318
K 0.325 0.040 0.306
K 0.147 0.146 0.586
K 0.189 0.679 0.486
K 0.068 0.543 0.999
K 0.927 0.944 0.071
K 0.433 0.461 0.216
K 0.945 0.383 0.245
Ti 0.792 0.011 0.767
Ti 0.411 0.905 0.752
Ti 0.293 0.512 0.754
Ti 0.907 0.405 0.736
Al 0.513 0.278 0.747
Al 0.167 0.160 0.870
Al 0.018 0.784 0.766
Al 0.668 0.643 0.870
S 0.672 0.114 0.228
S 0.206 0.208 0.063
S 0.441 0.934 0.560
S 0.400 0.389 0.579
S 0.167 0.715 0.229
S 0.702 0.621 0.064
S 0.932 0.437 0.541
S 0.901 0.891 0.596
N 0.734 0.232 0.756
N 0.367 0.114 0.804
N 0.494 0.484 0.825
N 0.622 0.857 0.821
N 0.236 0.734 0.768
N 0.868 0.609 0.800
N 0.995 0.990 0.842
N 0.119 0.357 0.797
K has 4 to 6 S/N at 2.79–3.57 Å; Ti has 4 S/N at 1.84–2.48 Å; Al has 4 S/N at 1.86–2.37 Å.

The lowest states of the two searches for KTi5Al7N14, in the potential:
group  atoms  Å³/atom  meV/atom
P1        54    10.19       0.0
P1        54    10.22       2.5
P1        54    10.24       2.6
P1        54    10.31       3.3
P1        54    10.18       3.8
P1        54    10.35       5.1
P1        54    10.14      11.8
P1        54    10.11      12.2
P1        54    11.73      12.3
P1        54    11.87      14.4
P1        54    10.19      15.3
P1        54    10.18      15.9

The lowest of them:
P1; a 6.497, b 6.602, c 13.721, α 91.7, β 100.2, γ 107.6
K 0.921 0.561 0.356
K 0.492 0.647 0.312
Ti 0.427 0.212 0.113
Ti 0.287 0.971 0.462
Ti 0.715 0.585 0.055
Ti 0.552 0.079 0.304
Ti 0.337 0.766 0.016
Ti 0.766 0.991 0.151
Ti 0.428 0.847 0.664
Ti 0.273 0.322 0.914
Ti 0.730 0.276 0.584
Ti 0.349 0.437 0.543
Al 0.121 0.836 0.167
Al 0.167 0.171 0.285
Al 0.034 0.339 0.063
Al 0.698 0.827 0.523
Al 0.947 0.153 0.439
Al 0.861 0.084 0.791
Al 0.144 0.478 0.718
Al 0.586 0.718 0.857
Al 0.204 0.900 0.826
Al 0.090 0.045 0.631
Al 0.640 0.137 0.945
Al 0.509 0.292 0.754
Al 0.920 0.527 0.879
Al 0.805 0.671 0.695
N 0.376 0.737 0.518
N 0.091 0.121 0.141
N 0.234 0.907 0.314
N 0.477 0.299 0.256
N 0.240 0.295 0.417
N 0.374 0.460 0.054
N 0.643 0.085 0.455
N 0.990 0.909 0.490
N 0.040 0.633 0.048
N 0.726 0.269 0.083
N 0.817 0.728 0.180
N 0.439 0.916 0.158
N 0.857 0.119 0.294
N 0.653 0.843 0.999
N 0.325 0.046 0.962
N 0.131 0.774 0.688
N 0.186 0.190 0.771
N 0.547 0.005 0.807
N 0.246 0.621 0.870
N 0.409 0.149 0.611
N 0.605 0.430 0.894
N 0.952 0.252 0.924
N 0.052 0.319 0.582
N 0.777 0.953 0.653
N 0.829 0.385 0.737
N 0.465 0.573 0.710
N 0.886 0.795 0.831
N 0.690 0.537 0.552
K has 3 or 7 N at 2.37–3.24 Å; Ti has 5 or 6 N at 1.77–2.30 Å; Al has 5 or 6 N at 1.86–2.31 Å; Ti–Ti contacts of 2.84–3.01 Å.

The lowest states of the two searches for KTi2Al4N7, in the potential:
group  atoms  Å³/atom  meV/atom
P3m1      14    10.98       0.0
P3m1      14    10.98       0.0
R3m       14    10.97       0.2
R3m       14    10.97       0.2
R3m       14    10.98       5.5
R3m       14    10.98       6.5
R3m       14    10.98       6.5
R3m       14    10.98       6.7
R3m       14    10.98       7.8
R3m       14    10.99      11.9
R3m       14    10.99      13.2
Cm        14    11.04      23.2

The lowest of them:
P3m1; a 3.082, b 3.082, c 18.686, α 90.0, β 90.0, γ 120.0
K 1a 0.000 0.000 0.207
Ti 1b 0.333 0.667 0.375
Ti 1c 0.667 0.333 0.515
Al 1c 0.667 0.333 0.064
Al 1b 0.333 0.667 0.932
Al 1c 0.667 0.333 0.800
Al 1b 0.333 0.667 0.668
N 1a 0.000 0.000 0.447
N 1c 0.667 0.333 0.328
N 1b 0.333 0.667 0.096
N 1c 0.667 0.333 0.961
N 1b 0.333 0.667 0.829
N 1c 0.667 0.333 0.696
N 1b 0.333 0.667 0.564
K has 6 N at 2.73–2.87 Å; Ti has 6 N at 1.98–2.24 Å; Al has 4 N at 1.86–1.94 Å.

The lowest states of the two searches for KTi2N3, in the potential:
group   atoms  Å³/atom  meV/atom
I4/mmm      6    12.70       0.0
I4/mmm      6    12.70       0.0
P-3m1       6    11.59       8.7
P-3m1       6    11.59       8.7
R3m        12    11.63      22.7
R3m        12    11.63      22.7
P3m1       18    11.62      27.7
R3m         6    11.67      36.2
P3m1       12    11.64      37.1
P3m1       12    11.63      37.1
R3m        12    11.68      52.3
Pnma       24    13.81      54.0

The lowest of them:
I4/mmm; a 3.890, b 3.890, c 10.068, α 90.0, β 90.0, γ 90.0
K 2a 0.000 0.000 0.000
Ti 4e 0.500 0.500 0.815
N 4d 0.500 0.000 0.750
N 2b 0.500 0.500 0.000
K has 12 N at 2.75–3.18 Å; Ti has 5 N at 1.86–2.05 Å.

The lowest states of the two searches for KTiAl2N4, in the potential:
group  atoms  Å³/atom  meV/atom
P1        64    11.90       0.0
P1        32    11.93       0.1
P1        32    11.94       6.1
P1        32    11.95       7.0
P1        64    11.88       9.1
P1        32    11.78      11.6
P1        64    11.94      35.8
P1        64    11.95      36.0
P1        64    12.09      37.0
P1        64    11.91      37.1
P1        64    11.93      37.9
P1        64    11.95      39.5

The lowest of them:
P1; a 6.161, b 6.180, c 23.201, α 93.6, β 92.7, γ 119.9
K 0.149 0.756 0.875
K 0.233 0.317 0.154
K 0.514 0.593 0.845
K 0.232 0.822 0.153
K 0.648 0.286 0.923
K 0.736 0.818 0.153
K 0.975 0.124 0.847
K 0.731 0.319 0.153
Ti 0.285 0.220 0.720
Ti 0.576 0.846 0.607
Ti 0.289 0.726 0.722
Ti 0.078 0.850 0.607
Ti 0.789 0.725 0.720
Ti 0.079 0.349 0.607
Ti 0.785 0.229 0.721
Ti 0.579 0.348 0.606
Al 0.486 0.421 0.028
Al 0.112 0.035 0.270
Al 0.196 0.127 0.483
Al 0.487 0.748 0.376
Al 0.031 0.433 0.033
Al 0.112 0.535 0.270
Al 0.196 0.627 0.483
Al 0.987 0.748 0.376
Al 0.992 0.916 0.024
Al 0.612 0.535 0.270
Al 0.696 0.627 0.483
Al 0.987 0.248 0.376
Al 0.532 0.925 0.030
Al 0.612 0.035 0.270
Al 0.696 0.127 0.483
Al 0.487 0.248 0.376
N 0.813 0.853 0.944
N 0.435 0.691 0.244
N 0.521 0.784 0.460
N 0.228 0.162 0.567
N 0.366 0.616 0.062
N 0.145 0.071 0.354
N 0.431 0.537 0.662
N 0.634 0.906 0.758
N 0.614 0.866 0.945
N 0.936 0.691 0.244
N 0.020 0.784 0.460
N 0.229 0.662 0.567
N 0.834 0.581 0.038
N 0.145 0.571 0.354
N 0.432 0.036 0.663
N 0.134 0.911 0.760
N 0.298 0.373 0.946
N 0.936 0.191 0.244
N 0.020 0.284 0.460
N 0.729 0.663 0.567
N 0.869 0.112 0.058
N 0.645 0.571 0.354
N 0.935 0.034 0.662
N 0.137 0.411 0.759
N 0.105 0.392 0.949
N 0.436 0.191 0.244
N 0.520 0.284 0.460
N 0.728 0.163 0.567
N 0.341 0.079 0.033
N 0.645 0.071 0.354
N 0.930 0.534 0.662
N 0.638 0.409 0.758
K has 4 to 6 N at 2.54–3.31 Å; Ti has 6 N at 1.94–2.28 Å; Al has 4 N at 1.85–2.12 Å; N–N contacts of 1.26–1.27 Å.

The lowest states of the two searches for K2Ti3SN4, in the potential:
group  atoms  Å³/atom  meV/atom
P21/m     40    16.44       0.0
P-1       40    16.70       1.2
P-1       40    18.20       5.1
C2/m      40    16.20       7.2
P-1       40    17.40      10.1
P-1       40    16.92      11.0
Cmc21     20    15.99      44.7
Pnma      40    16.00      46.5
P1        20    17.36      51.1
P-1       20    16.07      53.0
Pm        40    16.11      63.7
Cm        20    15.22      67.4

The lowest of them:
P21/m; a 10.283, b 6.096, c 10.893, α 90.0, β 105.6, γ 90.0
K 4f 0.655 0.997 0.833
K 2e 0.312 0.750 0.826
K 2e 0.361 0.250 0.592
Ti 4f 0.960 0.504 0.729
Ti 2e 0.239 0.750 0.450
Ti 2e 0.816 0.750 0.128
Ti 2e 0.020 0.250 0.493
Ti 2e 0.005 0.250 0.033
S 2e 0.452 0.750 0.600
S 2e 0.583 0.750 0.085
N 4f 0.125 0.985 0.467
N 2e 0.874 0.750 0.810
N 2e 0.058 0.750 0.681
N 4f 0.908 0.517 0.072
N 2e 0.819 0.250 0.728
N 2e 0.089 0.250 0.705
K has 5 to 7 S/N at 2.66–3.41 Å; Ti has 4 to 6 S/N at 1.82–2.36 Å; Ti–Ti contacts of 2.86–3.00 Å.

The lowest states of the two searches for K2TiAl4N6, in the potential:
group  atoms  Å³/atom  meV/atom
Pm        26    13.15       0.0
Pm        26    13.15       0.0
Pmc21     26    13.16       2.6
Pm        26    13.14       4.1
Pm        26    13.22       4.9
Pm        26    13.13       5.7
Pmc21     26    13.13       7.0
Pm        26    13.23       7.2
Pmn21     52    13.16      10.5
Pm        26    13.20      24.2
Pm        26    13.20      24.2
Pm        26    13.11      24.8

The lowest of them:
Pm; a 10.066, b 3.217, c 10.562, α 90.0, β 90.1, γ 90.0
K 1b 0.910 0.500 0.565
K 1a 0.632 0.000 0.405
K 1b 0.406 0.500 0.895
K 1a 0.136 0.000 0.041
Ti 1a 0.078 0.000 0.352
Ti 1a 0.677 0.000 0.761
Al 1a 0.308 0.000 0.474
Al 1b 0.848 0.500 0.182
Al 1b 0.956 0.500 0.836
Al 1a 0.178 0.000 0.699
Al 1a 0.805 0.000 0.986
Al 1b 0.450 0.500 0.620
Al 1b 0.357 0.500 0.269
Al 1a 0.573 0.000 0.107
N 1b 0.407 0.500 0.445
N 1a 0.125 0.000 0.521
N 1b 0.977 0.500 0.308
N 1a 0.365 0.000 0.663
N 1b 0.130 0.500 0.784
N 1a 0.866 0.000 0.789
N 1b 0.907 0.500 0.009
N 1a 0.624 0.000 0.930
N 1b 0.630 0.500 0.664
N 1a 0.751 0.000 0.170
N 1b 0.485 0.500 0.148
N 1a 0.255 0.000 0.279
K has 5 to 7 N at 2.74–3.19 Å; Ti has 4 N at 1.85–1.97 Å; Al has 4 or 5 N at 1.82–2.17 Å; Ti–Al contacts of 2.65 Å.
